# Powder patterns and thermal motion: VCo5F20, polymorph S10

DFT here is VASP in r²SCAN+rVV10.

The nominal charges in VCo5F20 are V +5, Co +3 and F -1.

Conventional cell of polymorph S10 at 300 K, from DFT's static cell and the learned potential's expansion by zero-point and thermal motion together
| Space group | a (Å) | b | c | α (°) | β | γ |
| --- | --- | --- | --- | --- | --- | --- |
| P1 | 5.308 | 9.667 | 14.088 | 79.6 | 80.3 | 90.0 |

Its highest X-ray peaks from 2θ = 3.1° to 70°, simulated for a wavelength of 1.5406 Å and lines 0.12° wide, each given by the reflection that adds the most at its top, and how far the learned potential's own cell would shift that
| h k l | d (Å) | 2θ (°) | Peak's height (highest = 100) | Shift in 2θ (°) |
| --- | --- | --- | --- | --- |
| 0 0 1 | 13.654 | 6.47 | 100 | −0.10 |
| 1 −2 0 | 3.572 | 24.91 | 25 | −0.08 |
| 1 2 2 | 3.451 | 25.79 | 17 | −0.18 |
| 0 0 4 | 3.413 | 26.08 | 22 | −0.41 |
| −1 2 3 | 2.838 | 31.50 | 9 | −0.04 |
| 1 2 −2 | 2.822 | 31.68 | 8 | −0.02 |

Mean square displacements in S10 at 300 K, in the learned potential (Å²)
| F | V | Co |
| --- | --- | --- |
| 0.0204 | 0.0195 | 0.0094 |

Limits and warnings
Texture, absorption, anomalous scattering and diffuse scattering are left out.
The neutron pattern is the nuclei's alone, with no magnetic lines.
With the force constants interpolated between the supercell's own wave vectors, S10 has imaginary modes down to 0.19i THz, which are left out of any sum that meets them. At q = (−1/9, −1/18, −1/9) in the conventional cell's reciprocal axes, interpolation gives 0.19i THz, and a supercell that holds that wave vector gives 0.33 THz. So that mode is an artefact of the interpolation.
In S10 49% of the rms force at 600 K isn't harmonic, so its values at that temperature and above are rough.
No separate long-range electric term is added to the phonons, so the splitting of longitudinal from transverse optical modes is missing at Γ and rough near it.
Fluorescence from Co would raise the background at this wavelength (copper Kα₁).




Further known sources of error: the form of the fit or interpolation.